# The study of a defect in HSE06 for F1-1: SrLi2ThO4

Its self-consistent runs, the preliminary ones and those for corrections included. Energies and band edges depend on the cutoff and k-points, and different programs and functionals share no zero. A gap that is reported also takes in k-points off these meshes
| Program | Functional | Cutoff (eV) | Cell | Å³/atom | k-points | Energy (eV) | Band edges on its mesh (eV) | Pressure (GPa) | Largest force (eV/Å) |
| --- | --- | --- | --- | --- | --- | --- | --- | --- | --- |
| Our DFT code | r2scan+rvv10 | 500 | Li4Sr2Th2O8 | 12.860 | 26 | −38983.81686 | 8.1706 12.7224 | −0.299 | 0.0231 |
| Our DFT code | r2scan+rvv10 | 500 | Li4Sr2Th2O8 | 12.834 | 26 | −38983.81767 | 8.1947 12.7550 | 0.002 | 0.0059 |
| Our DFT code | r2scan+rvv10 | 500 | Li4Sr2Th2O8 | 12.834 | 101 | −38983.81769 | 8.1948 12.7550 | 0.002 | 0.0059 |
| Our DFT code | r2scan (the frozen core as stored) | 500 | Li4Sr2Th2O8 | 12.834 | 26 | −38996.17974 | 8.2161 12.8372 | 1.145 | 0.0129 |
| Our DFT code | r2scan (the frozen core as stored) | 500 | Li4Sr2Th2O8 | 12.834 | 101 | −38996.17975 | 8.2161 12.8372 | 1.145 | 0.0129 |
| Our DFT code | r2scan (the frozen core as stored) | 500 | Li4Sr2Th2O8 | 12.834 | 101 | −38996.17975 | 8.2161 12.8372 |  |  |
| Our DFT code | hse06 (the frozen core as stored) | 500 | Li4Sr2Th2O8 | 12.834 | 19 | −38947.82337 | 7.4790 13.0755 |  |  |
| Our DFT code | r2scan (the frozen core as stored) | 500 | Li4Sr2Th2O8 | 12.834 | 46 | −38996.17974 | 8.2161 12.8372 | 1.145 | 0.0129 |
| VASP | r2scan | 420 | Li4Sr2Th2O8 | 12.834 | 46 | −283.19900 |  | −0.513 | 0.0325 |
| VASP | r2scan+rvv10 | 420 | Li4Sr2Th2O8 | 12.834 | 46 | −280.81793 |  | −1.492 | 0.0249 |
| Our DFT code | r2scan | 500 | Li4Sr2Th2O8 | 12.834 | 26 | −38996.18116 | 8.2158 12.8355 | 1.139 | 0.0135 |
| Our DFT code | r2scan | 500 | Li4Sr2Th2O8 | 12.834 | 101 | −38996.18118 | 8.2158 12.8355 | 1.139 | 0.0135 |
| Our DFT code | r2scan | 500 | Li4Sr2Th2O8 | 12.834 | 26 | −38996.18116 | 8.2158 12.8355 |  |  |

Its other runs
| Program | Run | Functional | Cutoff or basis | Atoms | k-mesh | Charge | Energy (eV) | Levels round the gap (eV) |
| --- | --- | --- | --- | --- | --- | --- | --- | --- |
| VASP | supercell | pbesol | 300 eV | 96 | one point |  | −690.63238 | 2.951 3.042 7.362 7.382 |
| VASP | supercell | pbesol | 300 eV | 97 | one point | -2 | −686.64511 | 3.451 3.893 7.386 7.413 |
| VASP | supercell | pbesol | 300 eV | 97 | one point | -2 | −686.64532 | 3.453 3.902 7.387 7.409 |
| VASP | supercell | pbesol | 300 eV | 97 | one point |  | −695.48364 | 3.014 3.085 6.713 7.414 |
| VASP | supercell | pbesol | 300 eV | 97 | one point |  | −695.45100 | 3.005 3.099 6.912 7.412 |
| VASP | supercell | pbesol | 300 eV | 97 | one point |  | −694.88610 | 3.044 3.131 6.806 7.445 |
| VASP | supercell | pbesol | 300 eV | 97 | one point |  | −694.57442 | 3.060 3.104 7.272 7.432 |
| VASP | supercell | pbesol | 300 eV | 97 | one point |  | −694.97462 | 3.034 3.104 7.002 7.435 |
| VASP | supercell | pbesol | 300 eV | 97 | one point | -1 | −690.86233 | 3.054 3.534 7.404 7.450; 3.062 3.104 4.696 7.406 |
| VASP | supercell | pbesol | 300 eV | 97 | one point | -1 | −690.86389 | 3.053 3.533 7.406 7.451; 3.067 3.107 4.693 7.408 |
| VASP | supercell | r2scan+rvv10 | 420 eV | 96 | one point |  | −1684.94092 | 2.540 2.635 7.515 7.533 |
| VASP | supercell | r2scan+rvv10 | 420 eV | 97 | one point | -2 | −1681.99707 | 3.068 3.530 7.516 7.557 |
| VASP | supercell | r2scan+rvv10 | 420 eV | 97 | one point |  | −1690.47357 | 2.597 2.673 7.123 7.554 |
| VASP | supercell | r2scan+rvv10 | 420 eV | 97 | one point | -1 | −1686.13164 | 2.625 2.953 7.536 7.599; 2.609 2.695 5.023 7.538 |
| VASP | supercell | hse06 | 420 eV | 97 | one point |  | −796.47724 | 1.849 1.947 7.817 7.968 |
| VASP | supercell | hse06 | 420 eV | 97 | one point | -1 | −791.92008 | 1.886 2.146 7.950 7.983; 1.859 1.987 5.557 7.951 |
| VASP | supercell | hse06 | 420 eV | 96 | one point |  | −789.91570 | 1.812 1.915 7.919 7.942 |
| VASP | supercell | hse06 | 420 eV | 97 | one point | -2 | −787.84326 | 2.326 2.814 7.902 7.953 |
